# Band alignment by G₀W₀ for S1: PoPtO3

Its self-consistent runs, the preliminary ones and those for corrections included. Energies and band edges depend on the cutoff and k-points, and different programs and functionals share no zero. A gap that is reported also takes in k-points off these meshes. More runs aren't shown, and the results use them
| Program | Functional | Cutoff (eV) | Cell | Å³/atom | k-points | Energy (eV) | Band edges on its mesh (eV) | Pressure (GPa) | Largest force (eV/Å) |
| --- | --- | --- | --- | --- | --- | --- | --- | --- | --- |
| Our DFT code | r2scan+rvv10 | 500 | Pt4Po4O12 | 14.373 | 12 | −124547.83575 | 12.5474 13.9265 | −0.483 | 0.0583 |
| Our DFT code | r2scan+rvv10 | 500 | Pt4Po4O12 | 14.373 | 36 | −124547.83955 | 12.5469 13.8905 | −0.485 | 0.0555 |
| Our DFT code | r2scan+rvv10 | 500 | Pt4Po4O12 | 14.373 | 12 | −124547.83575 | 12.5474 13.9265 |  |  |
| Our DFT code | r2scan+rvv10 | 500 | Po8O24Pt8 | 25.406 | 6 | −249091.24878 | 5.4814 6.8294 | −0.148 | 0.0071 |
| Our DFT code | r2scan+rvv10 | 500 | Po8O24Pt8 | 25.406 | 9 | −249091.26030 | 5.4796 6.8063 | −0.152 | 0.0069 |
| Our DFT code | r2scan+rvv10 | 500 | Pt4Po4O12 | 14.373 | 18 | −124547.83864 | 12.5471 13.8728 | −0.484 | 0.0556 |
| Our DFT code | r2scan+rvv10 | 500 | O24Po8Pt8 | 32.506 | 6 | −249086.32538 | 2.2553 3.0330 | −0.413 | 0.0221 |
| Our DFT code | r2scan+rvv10 | 500 | O24Po8Pt8 | 32.506 | 8 | −249086.32517 | 2.2556 3.0474 | −0.413 | 0.0227 |
| Our DFT code | r2scan+rvv10 | 500 | Pt4Po4O12 | 14.373 | 44 | −124547.83940 | 12.5469 13.8770 | −0.485 | 0.0556 |
| Our DFT code | r2scan+rvv10 | 500 | O24Pt8Po8 | 30.737 | 6 | −249087.13296 | 2.7874 3.9187 | −0.327 | 0.0172 |
| Our DFT code | r2scan+rvv10 | 500 | O24Pt8Po8 | 30.737 | 6 | −249087.13435 | 2.7873 3.9249 | −0.327 | 0.0178 |
| Our DFT code | r2scan+rvv10 | 500 | Po12O36Pt12 | 21.728 | 6 | −373639.08046 | 7.0603 8.3623 | −0.239 | 0.0712 |
| Our DFT code | r2scan+rvv10 | 500 | Po12O36Pt12 | 21.728 | 9 | −373639.09558 | 7.0586 8.3471 | −0.243 | 0.0727 |
| Our DFT code | r2scan+rvv10 | 500 | Pt4Po4O12 | 14.373 | 14 | −124547.83850 | 12.5473 13.8645 | −0.482 | 0.0564 |
| VASP | r2scan+rvv10 | 600 | Pt4Po4O12 | 14.373 | 12 | −525.78073 |  | 0.018 | 0.0091 |

Further known sources of error: the limited number of empty bands.
